# Excerpts of the magnetic runs: Y2V4Cu3O16 (part 1 of 3)

The nominal charges in Y2V4Cu3O16 are Y +3, V +5, Cu +2 and O -2.

Starting structure, polymorph S1, as r²SCAN+rVV10 relaxed it
atoms  volume (Å³ an atom)
25     11.572

Our DFT code, linear response in r²SCAN+U, polymorph S1, in a first state, with U in = Cu 4.0 eV, cell repeated 2×1×1
Crystal: 50 atoms, lattice volume = 578.608 Å³
Cu (atom 20 and its equivalents): n₀ = 9.1962, χ₀ = -0.0848 eV⁻¹, χ = -0.0664 eV⁻¹, U = 3.274 eV
Cu (atom 21 and its equivalents): n₀ = 9.2498, χ₀ = -0.0874 eV⁻¹, χ = -0.0659 eV⁻¹, U = 3.735 eV

Our DFT code, linear response in r²SCAN+U, polymorph S1, in the lowest state of the search below, with U in = Cu 3.43 eV, cell repeated 2×1×1
Crystal: 50 atoms, lattice volume = 578.608 Å³
Cu (atom 20 and its equivalents): n₀ = 9.2034, χ₀ = -0.0897 eV⁻¹, χ = -0.0687 eV⁻¹, U = 3.395 eV
Cu (atom 21 and its equivalents): n₀ = 9.2537, χ₀ = -0.0909 eV⁻¹, χ = -0.0673 eV⁻¹, U = 3.850 eV

U by element, polymorph S1. The U used comes from the state before the last search, as the mean over that element's sites, and the last column is how far it moves when recalculated in that search's lowest state
element  U used (eV)  from             change (eV)
Cu       3.43         linear response  0.12

Occupation-matrix control in r²SCAN+U, polymorph S1, Cu with 9 electrons: 5 of 5 starts converged, and the lowest 5 end within 1 meV an ion of each other
above lowest (eV an ion)  gap (eV)  moments (μB)
0.0000                    1.58      O |m| 0.00 to 0.10 Cu |m| 0.68 to 0.74

Our DFT code, U-ramping in r²SCAN+U, polymorph S1 (some columns)
ramp step   1: up U = 0.0000 eV  F+E_penalty+E_count = -48398.06934695 eV  (n_scf = 23, accepted)
ramp step   2: up U = 0.2500 eV  F+E_penalty+E_count = -48397.93670548 eV  (n_scf = 11, accepted)
ramp step   3: up U = 0.5000 eV  F+E_penalty+E_count = -48397.80605992 eV  (n_scf = 11, accepted)
ramp step   4: up U = 1.0000 eV  F+E_penalty+E_count = -48397.55043504 eV  (n_scf = 12, accepted)
ramp step   5: up U = 1.5000 eV  F+E_penalty+E_count = -48397.30191977 eV  (n_scf = 12, accepted)
ramp step   6: up U = 2.2500 eV  F+E_penalty+E_count = -48396.94155841 eV  (n_scf = 14, accepted)
ramp step   7: up U = 3.0000 eV  F+E_penalty+E_count = -48396.59516337 eV  (n_scf = 15, accepted)
ramp step   8: up U = 3.4300 eV  F+E_penalty+E_count = -48396.40256932 eV  (n_scf = 14, accepted)

The routes to the ground state at that U, polymorph S1. Each is named for its start, which the run is free to leave. The fillings tried have the nominal charge's count of electrons, or one within an electron of it. Where none of them beat the state that the search began with, an element's lowest filling is that state's
route                          E (eV)        gap (eV)  moments (μB)
lowest of all                  -48396.40257  1.584     O |m| 0.00 to 0.10 Cu +0.74,+0.68,+0.74
each element's lowest filling  -48396.40257  1.587     O |m| 0.00 to 0.10 Cu +0.74,+0.68,+0.74
Our code's search              -48396.40257  1.584     O |m| 0.00 to 0.10 Cu +0.74,+0.68,+0.74
U-ramping                      -48396.40257  1.584     O |m| 0.00 to 0.10 Cu +0.74,+0.68,+0.74

The state that goes on, after relaxation of the cell and atoms in r²SCAN+U+D4, polymorph S1
state      atoms  volume (Å³ an atom)  space group  E (eV)        gap (eV)  moments (μB)
filling 1  25     11.638               P-1          -48398.64944  1.641     O |m| 0.00 to 0.10 Cu +0.74,+0.69,+0.74

The primitive cell to which the supercells and wavevectors below refer, and its spins, polymorph S1
a =   5.1180   0.0039   0.0114  (Å; length 5.118)
b =  -2.3765   6.0409  -0.0089  (Å; length 6.492)
c =  -1.7939  -2.6047   9.4051  (Å; length 9.923)
element  fractional position   moment (μB)
Cu       0.2880 0.3664 0.6439  +0.74
Cu       0.5001 0.0001 0.4997  +0.69
Cu       0.7124 0.6339 0.3556  +0.74

Collinear spin orders in r²SCAN+U, polymorph S1: the lowest 14 of 28, each against parallel spins in its own supercell (rows of the matrix on the primitive cell)
supercell    spins   above parallel (meV a primitive cell)  gap (eV)
200/010/001  uuuddd  -2.389                                 1.84
101/010/002  uuuddd  -2.128                                 1.80
101/011/002  uudddu  -1.716                                 1.83
110/020/001  uudddu  -1.465                                 1.83
101/010/002  uudddu  1.996                                  1.82
200/010/001  uudddu  2.101                                  1.84
100/020/001  uudddu  2.244                                  1.69
100/011/002  uudddu  2.397                                  1.63
101/010/002  uudduu  2.490                                  1.71
200/010/001  uudduu  2.576                                  1.69
100/020/001  uuuddd  2.613                                  1.77
100/011/002  uuuddd  2.622                                  1.75
100/011/002  uuudud  2.806                                  1.74
110/020/001  uuuddd  2.936                                  1.83

The order that is called the lowest from here on, polymorph S1
uuuddd in 200/010/001

Heisenberg fit, E = −Σ J s·s′ over pairs of unit spins within 7.0 Å, polymorph S1: 28 orders, rms energy 4.245 meV, rms miss of an order that is left out 0.266 meV
pair   distance (Å)  pairs a cell  J (meV)         error (meV)
Cu–Cu  3.18–3.18     2             1.733           0.031
Cu–Cu  3.70–3.70     2             -0.747          0.031
Cu–Cu  4.14–4.14     1             0.018           0.048
Cu–Cu  4.42–4.42     2             0.285           0.031
Cu–Cu  4.62–4.62     1             0.024           0.048
Cu–Cu  4.73–4.73     1             0.346           0.047
Cu–Cu  5.12–5.12     3             -0.024          0.017
Cu–Cu  6.36–6.36     1             not determined
Cu–Cu  6.49–6.49     3             0.042           0.016
Cu–Cu  6.64–6.64     5             0.001           0.014
Cu–Cu  6.71–6.71     1             not determined
Cu–Cu  6.88–6.88     2             not determined

Our DFT code, HSE06, polymorph S1, the lowest order, run in supercell 200/010/001
Crystal: 50 atoms, lattice volume = 581.891 Å³
Magnetization: 0.0000 μB (227.0000 up, 227.0000 down)
Absolute magnetization: 6.2901 μB (∫|ρ↑−ρ↓|, with the PAW one-centre terms)
E sigma→0 (E₀):  -96622.505041 eV

Our DFT code, HSE06, polymorph S1, a rival (uuu in 100/010/001), run in supercell 200/010/001
Crystal: 50 atoms, lattice volume = 581.891 Å³
Magnetization: 6.0000 μB (230.0000 up, 224.0000 down)
Absolute magnetization: 6.4323 μB (∫|ρ↑−ρ↓|, with the PAW one-centre terms)
E sigma→0 (E₀):  -96622.502533 eV

That rival above the lowest order, polymorph S1. It is the closest among the orders that fit one supercell with the lowest, kept their moments before the hybrid and differ from it in the fitted pairs' alignments. The hybrid's difference is rounded to a hundredth of a meV
functional  meV a primitive cell
r²SCAN+U    2.389
HSE06       1.250
other orders that lie below that rival in r²SCAN+U and weren't run in HSE06: 3, the nearest within 0.262 meV of the lowest

Classical Monte Carlo on the fitted couplings, without anisotropy, polymorph S1. Those that aren't determined keep the damped fit's own values. The order parameter m is the root of the spins' share in their strongest wavevector, and the other columns are the largest cell's. χ is from the net moment's mean square with nothing subtracted, so in a cell with a net moment it grows with the cell
T (K)  m, 576 spins  m, 1440 spins  m, 4608 spins  C (k_B a spin)  χ (μB/T a spin)  net moment / saturation  wavevector
1.03   0.820         0.874          0.863          0.85            0.0155           0.005                    0.5 0 0
1.36   0.777         0.848          0.854          0.88            0.0153           0.006                    0.5 0 0
1.81   0.791         0.737          0.799          1.07            0.0153           0.006                    0.5 0 0
2.24   0.750         0.620          0.741          1.02            0.0149           0.007                    0.5 0 0
2.97   0.630         0.543          0.538          1.22            0.0149           0.008                    0.5 0 0
3.95   0.555         0.461          0.527          1.19            0.0149           0.010                    0.5 0 0.125
5      0.440         0.366          0.236          1.43            0.0146           0.011                    0.5 0 0.125
6.48   0.292         0.212          0.131          1.04            0.015            0.012                    0.5 0 0.25
8.59   0.211         0.148          0.092          1.00            0.0152           0.014                    0.5 0 0.125
10.6   0.184         0.128          0.078          0.76            0.0111           0.014                    0.438 0 0.5

Peaks in that Monte Carlo, polymorph S1
spins  peak of m's variance (K)  maximum of smoothed C (K)  its height (k_B a spin)
576    3.22                      5.62                       1.31
1440   1.69                      4.88                       1.41
4608   3.21                      5                          1.33
peak of m's variance for 8 sets of couplings drawn from the fit's errors, each cooled through half as many temperatures, 576 spins (K): 2.87, 1.99, 2.07, 4.63, 4.64, 3.6, 5.16, 3.87
their standard deviation (K): 1.2
m at the lowest temperature (0.44 K), from the smallest cell to the largest: 0.949, 0.940, 0.948
the largest cell's strongest wavevector at the 30 temperatures below the peak: 0.5 0 0 at 29; 0.5 0 0.125 at 1
its highest m there: 0.950

The lowest order after its own relaxation in r²SCAN+U+D4, polymorph S1. A supercell has its own k-mesh, so this energy doesn't compare with the primitive cell's
state         atoms  volume (Å³ an atom)  space group  E (eV)        gap (eV)  moments (μB)
lowest order  50     11.636               P-1          -96797.30357  1.854     Cu +0.74,+0.68,+0.74,-0.74,-0.68,-0.74



Our DFT code, the lowest of the runs with spin–orbit coupling, polymorph S1. Fully relativistic potentials give this energy a zero of its own.
  R²SCAN+U gives a shell that isn't half full too little orbital moment, in an f shell by several times, so its orbital and total
  moments here are unreliable
Magnetization: |M| = 0.0000 μB,  M = (-0.0000, +0.0000, +0.0000) μB
E sigma→0 (E₀):  -96756.014544 eV
--- Hubbard shell moments (per corrected site; Tr N in electrons; μ in μ_B) ---
  shell 0 (Cu): Tr N=9.2043  μ_S=(+0.3962, +0.1944, +0.5539)  μ_L=(+0.0412, +0.0114, +0.0482)  μ=(+0.4374, +0.2058, +0.6021)
  shell 1 (Cu): Tr N=9.2524  μ_S=(+0.3557, +0.1747, +0.4973)  μ_L=(+0.0155, +0.0038, +0.0206)  μ=(+0.3712, +0.1785, +0.5179)
  shell 2 (Cu): Tr N=9.2043  μ_S=(+0.3962, +0.1944, +0.5539)  μ_L=(+0.0412, +0.0113, +0.0483)  μ=(+0.4374, +0.2058, +0.6022)
  shell 3 (Cu): Tr N=9.2043  μ_S=(-0.3962, -0.1944, -0.5539)  μ_L=(-0.0412, -0.0114, -0.0482)  μ=(-0.4374, -0.2058, -0.6021)
  shell 4 (Cu): Tr N=9.2524  μ_S=(-0.3557, -0.1747, -0.4973)  μ_L=(-0.0155, -0.0038, -0.0206)  μ=(-0.3712, -0.1785, -0.5179)
  (the other shells' lines are left out)



Our DFT code, high-frequency dielectric tensor by linear response in HSE06, polymorph S1, and the hybrid's share of exact exchange
  4.434   -0.123    0.024
 -0.123    4.217   -0.000
  0.024   -0.000    4.672
3 / trace = 3 / 13.323 = 0.225
Our DFT code warned that the k-mesh looks too coarse for this response.

On the structure relaxed in r2SCAN+EpsX+D4, polymorph S1 (50 atoms, P-1, 11.448 Å³ an atom). The gaps are between the points of a coarse k-mesh, and so are upper limits
method and order                E (eV)        gap (eV)  net moment (μB)  moments (μB)
r2SCAN+EpsX+D4, lowest order    -96762.09153  4.326     0.0              Cu +0.81,+0.76,+0.81,-0.81,-0.76,-0.81
r2SCAN+EpsX+D4, parallel spins  -96762.09018  4.049     6.0              Cu +0.81,+0.76,+0.81,+0.81,+0.76,+0.81
HSE06+D4, lowest order          -96632.56571  3.189     0.0              Cu +0.78,+0.73,+0.78,-0.78,-0.73,-0.78

The lowest order's own cell after that relaxation, and its moments over 0.3 μB, polymorph S1
a =   2.3606  -6.0098   0.0018  (Å; length 6.457)
b =  -7.8202  -6.0228  -0.0205  (Å; length 9.871)
c =   1.7859   2.5819  -9.3449  (Å; length 9.858)
element  fractional position   moment (μB)
Cu       0.2773 0.3567 0.3557  +0.81
Cu       0.7500 0.2499 0.5003  +0.76
Cu       0.2226 0.1431 0.6449  +0.81
Cu       0.7773 0.8567 0.3557  -0.81
Cu       0.2500 0.7499 0.5003  -0.76
Cu       0.7226 0.6431 0.6449  -0.81

Starting structure, polymorph S2, as r²SCAN+rVV10 relaxed it
atoms  volume (Å³ an atom)
25     12.177

Our DFT code, linear response in r²SCAN+U, polymorph S2, in a first state, with U in = Cu 4.0 eV, cell repeated 2×1×1
Crystal: 50 atoms, lattice volume = 608.842 Å³
Cu (atom 20 and its equivalents): n₀ = 9.2461, χ₀ = -0.0810 eV⁻¹, χ = -0.0638 eV⁻¹, U = 3.334 eV
Cu (atom 21 and its equivalents): n₀ = 9.2260, χ₀ = -0.0840 eV⁻¹, χ = -0.0655 eV⁻¹, U = 3.359 eV
Cu (atom 22 and its equivalents): n₀ = 9.2546, χ₀ = -0.0838 eV⁻¹, χ = -0.0650 eV⁻¹, U = 3.437 eV

Our DFT code, linear response in r²SCAN+U, polymorph S2, in the lowest state of the search below, with U in = Cu 3.38 eV, cell repeated 2×1×1
Crystal: 50 atoms, lattice volume = 608.842 Å³
Cu (atom 20 and its equivalents): n₀ = 9.2506, χ₀ = -0.0838 eV⁻¹, χ = -0.0651 eV⁻¹, U = 3.420 eV
Cu (atom 21 and its equivalents): n₀ = 9.2317, χ₀ = -0.0876 eV⁻¹, χ = -0.0673 eV⁻¹, U = 3.450 eV
Cu (atom 22 and its equivalents): n₀ = 9.2588, χ₀ = -0.0866 eV⁻¹, χ = -0.0663 eV⁻¹, U = 3.519 eV

U by element, polymorph S2. The U used comes from the state before the last search, as the mean over that element's sites, and the last column is how far it moves when recalculated in that search's lowest state
element  U used (eV)  from             change (eV)
Cu       3.38         linear response  0.08

Occupation-matrix control in r²SCAN+U, polymorph S2, Cu with 9 electrons: 5 of 5 starts converged, and the lowest 5 end within 1 meV an ion of each other
above lowest (eV an ion)  gap (eV)  moments (μB)
0.0000                    1.39      O |m| 0.00 to 0.12 Cu |m| 0.69 to 0.72

Our DFT code, U-ramping in r²SCAN+U, polymorph S2 (some columns)
ramp step   1: up U = 0.0000 eV  F+E_penalty+E_count = -48398.08495038 eV  (n_scf = 22, accepted)
ramp step   2: up U = 0.2500 eV  F+E_penalty+E_count = -48397.95561342 eV  (n_scf = 10, accepted)
ramp step   3: up U = 0.5000 eV  F+E_penalty+E_count = -48397.82761378 eV  (n_scf = 10, accepted)
ramp step   4: up U = 1.0000 eV  F+E_penalty+E_count = -48397.57549597 eV  (n_scf = 12, accepted)
ramp step   5: up U = 1.5000 eV  F+E_penalty+E_count = -48397.32836254 eV  (n_scf = 12, accepted)
ramp step   6: up U = 2.2500 eV  F+E_penalty+E_count = -48396.96659051 eV  (n_scf = 13, accepted)
ramp step   7: up U = 3.0000 eV  F+E_penalty+E_count = -48396.61508906 eV  (n_scf = 13, accepted)
ramp step   8: up U = 3.3800 eV  F+E_penalty+E_count = -48396.44079675 eV  (n_scf = 12, accepted)

The routes to the ground state at that U, polymorph S2. Each is named for its start, which the run is free to leave. The fillings tried have the nominal charge's count of electrons, or one within an electron of it. Where none of them beat the state that the search began with, an element's lowest filling is that state's
route                          E (eV)        gap (eV)  moments (μB)
lowest of all                  -48396.46184  1.704     O |m| 0.00 to 0.11 Cu +0.70,-0.71,+0.69
each element's lowest filling  -48396.44079  1.395     O |m| 0.00 to 0.12 Cu +0.70,+0.72,+0.69
Our code's search              -48396.46184  1.704     O |m| 0.00 to 0.11 Cu +0.70,-0.71,+0.69
U-ramping                      -48396.4408   1.392     O |m| 0.00 to 0.12 Cu +0.70,+0.72,+0.69

The state that goes on, after relaxation of the cell and atoms in r²SCAN+U+D4, polymorph S2
state      atoms  volume (Å³ an atom)  space group  E (eV)        gap (eV)  moments (μB)
filling 1  25     12.245               P-1          -48398.58959  1.386     O |m| 0.00 to 0.12 Cu +0.70,+0.72,+0.69

The primitive cell to which the supercells and wavevectors below refer, and its spins, polymorph S2
a =   5.6587   0.0094   0.0017  (Å; length 5.659)
b =  -1.8405   5.9078  -0.0035  (Å; length 6.188)
c =  -1.1628  -0.6879   9.1523  (Å; length 9.251)
element  fractional position   moment (μB)
Cu       0.5005 0.0000 0.4996  +0.70
Cu       0.0001 0.5002 0.4999  +0.72
Cu       0.0006 0.0002 0.4995  +0.69

Collinear spin orders in r²SCAN+U, polymorph S2: the lowest 14 of 48, each against parallel spins in its own supercell (rows of the matrix on the primitive cell)
supercell    spins      above parallel (meV a primitive cell)  gap (eV)
100/010/002  ududud     -20.686                                1.72
100/010/001  udu        -20.622                                1.70
102/011/003  uudduuddu  -20.100                                1.95
101/012/003  uududdddu  -20.081                                1.95
110/020/001  uuuddd     -19.824                                2.08
101/011/002  uuuddd     -19.816                                2.08
102/010/003  uuddududu  -18.212                                1.89
300/010/001  uuddududu  -18.194                                1.90
101/010/002  uudddu     -17.017                                2.06
110/020/001  uuuddu     -14.377                                1.89
100/012/003  uudududuu  -13.880                                1.63
100/030/001  uudududuu  -13.837                                1.62
102/012/003  uuudduddd  -12.964                                1.82
101/011/003  uuudduddd  -12.940                                1.81

The order that is called the lowest from here on, polymorph S2
ududud in 100/010/002

Heisenberg fit, E = −Σ J s·s′ over pairs of unit spins within 10.0 Å, polymorph S2: 48 orders, rms energy 11.631 meV, rms miss of an order that is left out 0.283 meV
pair   distance (Å)  pairs a cell  J (meV)         error (meV)
Cu–Cu  2.83–2.83     2             4.247           0.033
Cu–Cu  3.09–3.09     2             -1.559          0.032
Cu–Cu  3.52–3.52     2             -3.336          0.029
Cu–Cu  4.77–4.77     2             -0.360          0.032
Cu–Cu  5.59–5.59     2             0.133           0.033
Cu–Cu  5.66–5.66     3             -1.962          0.019
Cu–Cu  5.99–6.00     2             -0.007          0.033
Cu–Cu  6.19–6.19     3             -0.017          0.018
Cu–Cu  7.04–7.04     3             -0.006          0.019
Cu–Cu  7.20–7.21     2             0.006           0.032
Cu–Cu  7.53–7.53     2             -0.008          0.031
Cu–Cu  8.13–8.13     2             -0.033          0.027
Cu–Cu  8.49–8.49     2             -0.000          0.019
Cu–Cu  8.87–8.87     2             not determined
Cu–Cu  8.90–8.90     2             not determined
Cu–Cu  9.25–9.25     3             not determined
Cu–Cu  9.28–9.28     2             not determined
Cu–Cu  9.33–9.33     4             not determined
Cu–Cu  9.46–9.46     2             not determined
Cu–Cu  9.54–9.54     3             not determined
Cu–Cu  9.65–9.66     2             not determined
Cu–Cu  9.85–9.86     4             not determined

Our DFT code, HSE06, polymorph S2, the lowest order, run in supercell 100/010/002
Crystal: 50 atoms, lattice volume = 612.243 Å³
Magnetization: 0.0000 μB (227.0000 up, 227.0000 down)
Absolute magnetization: 6.3752 μB (∫|ρ↑−ρ↓|, with the PAW one-centre terms)
E sigma→0 (E₀):  -96623.089194 eV

Our DFT code, HSE06, polymorph S2, a rival (udu in 100/010/001), run in supercell 100/010/002
Crystal: 50 atoms, lattice volume = 612.243 Å³
Magnetization: 2.0000 μB (228.0000 up, 226.0000 down)
Absolute magnetization: 6.3764 μB (∫|ρ↑−ρ↓|, with the PAW one-centre terms)
E sigma→0 (E₀):  -96623.089076 eV

That rival above the lowest order, polymorph S2. It is the closest among the orders that fit one supercell with the lowest, kept their moments before the hybrid and differ from it in the fitted pairs' alignments. The hybrid's difference is rounded to a hundredth of a meV
functional  meV a primitive cell
r²SCAN+U    0.065
HSE06       0.060

Classical Monte Carlo on the fitted couplings, without anisotropy, polymorph S2. Those that aren't determined keep the damped fit's own values. The order parameter m is the root of the spins' share in their strongest wavevector, and the other columns are the largest cell's. χ is from the net moment's mean square with nothing subtracted, so in a cell with a net moment it grows with the cell
T (K)  m, 432 spins  m, 1440 spins  m, 4032 spins  C (k_B a spin)  χ (μB/T a spin)  net moment / saturation  wavevector
3.38   0.864         0.857          0.881          0.94            0.00211          0.004                    0.357 0.75 0.5
4.48   0.820         0.821          0.829          1.26            0.0023           0.004                    0.357 0.75 0.5
5.54   0.619         0.739          0.776          1.10            0.00235          0.005                    0.357 0.75 0.5
7.35   0.586         0.626          0.697          1.21            0.0023           0.006                    0.357 0.75 0.5
9.75   0.539         0.454          0.480          1.19            0.00266          0.007                    0.357 0.75 0.5
12.1   0.491         0.278          0.254          2.03            0.00288          0.008                    0.357 0.75 0.375
16     0.328         0.186          0.136          1.14            0.00301          0.010                    0.357 0.75 0.5
20     0.257         0.154          0.101          1.07            0.00265          0.010                    0.357 0.75 0.5
26.3   0.213         0.128          0.082          0.84            0.00246          0.011                    0.357 0.833 0.875

Peaks in that Monte Carlo, polymorph S2
spins  peak of m's variance (K)  maximum of smoothed C (K)  its height (k_B a spin)
432    6.21                      13.9                       1.56
1440   7.42                      12.1                       1.59
4032   10.59                     12.1                       1.69
peak of m's variance for 8 sets of couplings drawn from the fit's errors, each cooled through half as many temperatures, 432 spins (K): 8.78, 4.12, 5.93, 9.56, 8.82, 4.49, 9.03, 3.35
their standard deviation (K): 2.56
m at the lowest temperature (1.55 K), from the smallest cell to the largest: 0.940, 0.944, 0.941
the largest cell's strongest wavevector at the 31 temperatures below the peak: 0.357 0.75 0.5 at 31
its highest m there: 0.941

The lowest order after its own relaxation in r²SCAN+U+D4, polymorph S2. A supercell has its own k-mesh, so this energy doesn't compare with the primitive cell's
state         atoms  volume (Å³ an atom)  space group  E (eV)        gap (eV)  moments (μB)
lowest order  50     12.245               P-1          -96797.22139  1.752     O |m| 0.00 to 0.11 Cu +0.70,-0.71,+0.69,-0.70,+0.71,-0.69



Our DFT code, the lowest of the runs with spin–orbit coupling, polymorph S2. Fully relativistic potentials give this energy a zero of its own.
  R²SCAN+U gives a shell that isn't half full too little orbital moment, in an f shell by several times, so its orbital and total
  moments here are unreliable
Magnetization: |M| = 0.0000 μB,  M = (-0.0000, +0.0000, -0.0000) μB
E sigma→0 (E₀):  -96756.113715 eV
--- Hubbard shell moments (per corrected site; Tr N in electrons; μ in μ_B) ---
  shell 0 (Cu): Tr N=9.2513  μ_S=(+0.6218, +0.0827, +0.1708)  μ_L=(+0.0255, +0.0071, +0.0046)  μ=(+0.6473, +0.0899, +0.1754)
  shell 1 (Cu): Tr N=9.2373  μ_S=(-0.6354, -0.0844, -0.1750)  μ_L=(-0.0280, -0.0040, -0.0059)  μ=(-0.6634, -0.0884, -0.1808)
  shell 2 (Cu): Tr N=9.2587  μ_S=(+0.6145, +0.0814, +0.1692)  μ_L=(+0.0267, -0.0023, +0.0145)  μ=(+0.6413, +0.0791, +0.1837)
  shell 3 (Cu): Tr N=9.2513  μ_S=(-0.6218, -0.0827, -0.1708)  μ_L=(-0.0255, -0.0071, -0.0046)  μ=(-0.6473, -0.0899, -0.1754)
  shell 4 (Cu): Tr N=9.2373  μ_S=(+0.6354, +0.0844, +0.1750)  μ_L=(+0.0280, +0.0040, +0.0059)  μ=(+0.6634, +0.0884, +0.1808)
  (the other shells' lines are left out)



Our DFT code, high-frequency dielectric tensor by linear response in HSE06, polymorph S2, and the hybrid's share of exact exchange
  4.264   -0.032   -0.157
 -0.032    3.833    0.193
 -0.157    0.193    4.215
3 / trace = 3 / 12.311 = 0.244
Our DFT code warned that the k-mesh looks too coarse for this response.

On the structure relaxed in r2SCAN+EpsX+D4, polymorph S2 (50 atoms, P-1, 12.04 Å³ an atom). The gaps are between the points of a coarse k-mesh, and so are upper limits
method and order                E (eV)        gap (eV)  net moment (μB)  moments (μB)
r2SCAN+EpsX+D4, lowest order    -96758.83494  4.498     0.0              Cu +0.77,-0.79,+0.77,-0.77,+0.79,-0.77
r2SCAN+EpsX+D4, parallel spins  -96758.81246  4.089     6.0              Cu +0.78,+0.79,+0.77,+0.78,+0.79,+0.77
HSE06+D4, lowest order          -96632.70667  3.106     0.0              O |m| 0.00 to 0.10 Cu +0.74,-0.75,+0.73,-0.74,+0.75,-0.73

The lowest order's own cell after that relaxation, and its moments over 0.3 μB, polymorph S2
a =   5.6244  -0.0027  -0.0008  (Å; length 5.624)
b =  -1.8420   5.8901  -0.0022  (Å; length 6.171)
c =  -2.3168  -1.3644  18.1755  (Å; length 18.373)
element  fractional position   moment (μB)
Cu       0.5003 0.0002 0.2498  +0.77
Cu       0.0002 0.5002 0.2499  -0.79
Cu       0.0003 0.0002 0.2498  +0.77
Cu       0.5003 0.0002 0.7498  -0.77
Cu       0.0002 0.5002 0.7499  +0.79
Cu       0.0003 0.0002 0.7498  -0.77

Starting structure, polymorph S3, as r²SCAN+rVV10 relaxed it
atoms  volume (Å³ an atom)
50     11.590

Our DFT code, linear response in r²SCAN+U, polymorph S3, in a first state, with U in = Cu 4.0 eV, cell repeated 1×1×1
Crystal: 50 atoms, lattice volume = 579.521 Å³
Cu (atom 40 and its equivalents): n₀ = 9.1982, χ₀ = -0.0840 eV⁻¹, χ = -0.0664 eV⁻¹, U = 3.144 eV
Cu (atom 41 and its equivalents): n₀ = 9.2507, χ₀ = -0.0880 eV⁻¹, χ = -0.0660 eV⁻¹, U = 3.773 eV
Cu (atom 42 and its equivalents): n₀ = 9.1976, χ₀ = -0.0854 eV⁻¹, χ = -0.0666 eV⁻¹, U = 3.308 eV
Cu (atom 43 and its equivalents): n₀ = 9.1968, χ₀ = -0.0849 eV⁻¹, χ = -0.0666 eV⁻¹, U = 3.246 eV
Cu (atom 44 and its equivalents): n₀ = 9.2541, χ₀ = -0.0899 eV⁻¹, χ = -0.0669 eV⁻¹, U = 3.813 eV
Cu (atom 45 and its equivalents): n₀ = 9.2224, χ₀ = -0.0855 eV⁻¹, χ = -0.0663 eV⁻¹, U = 3.388 eV

Our DFT code, linear response in r²SCAN+U, polymorph S3, in the lowest state of the search below, with U in = Cu 3.45 eV, cell repeated 1×1×1
Crystal: 50 atoms, lattice volume = 579.521 Å³
Cu (atom 40 and its equivalents): n₀ = 9.2056, χ₀ = -0.0888 eV⁻¹, χ = -0.0689 eV⁻¹, U = 3.260 eV
Cu (atom 41 and its equivalents): n₀ = 9.2543, χ₀ = -0.0913 eV⁻¹, χ = -0.0673 eV⁻¹, U = 3.886 eV
Cu (atom 42 and its equivalents): n₀ = 9.2044, χ₀ = -0.0900 eV⁻¹, χ = -0.0688 eV⁻¹, U = 3.421 eV
Cu (atom 43 and its equivalents): n₀ = 9.2038, χ₀ = -0.0896 eV⁻¹, χ = -0.0689 eV⁻¹, U = 3.361 eV
Cu (atom 44 and its equivalents): n₀ = 9.2576, χ₀ = -0.0930 eV⁻¹, χ = -0.0682 eV⁻¹, U = 3.911 eV
Cu (atom 45 and its equivalents): n₀ = 9.2280, χ₀ = -0.0892 eV⁻¹, χ = -0.0680 eV⁻¹, U = 3.492 eV

U by element, polymorph S3. The U used comes from the state before the last search, as the mean over that element's sites, and the last column is how far it moves when recalculated in that search's lowest state
element  U used (eV)  from             change (eV)
Cu       3.45         linear response  0.11

Occupation-matrix control in r²SCAN+U, polymorph S3, Cu with 9 electrons: 5 of 5 starts converged, and the lowest 5 end within 1 meV an ion of each other
above lowest (eV an ion)  gap (eV)  moments (μB)
0.0000                    1.59      O |m| 0.00 to 0.11 Cu |m| 0.68 to 0.74

Our DFT code, U-ramping in r²SCAN+U, polymorph S3 (some columns)
ramp step   1: up U = 0.0000 eV  F+E_penalty+E_count = -96796.15381922 eV  (n_scf = 26, accepted)
ramp step   2: up U = 0.2500 eV  F+E_penalty+E_count = -96795.88832346 eV  (n_scf = 12, accepted)
ramp step   3: up U = 0.5000 eV  F+E_penalty+E_count = -96795.62664498 eV  (n_scf = 12, accepted)
ramp step   4: up U = 1.0000 eV  F+E_penalty+E_count = -96795.11414129 eV  (n_scf = 13, accepted)
ramp step   5: up U = 1.5000 eV  F+E_penalty+E_count = -96794.61527665 eV  (n_scf = 13, accepted)
ramp step   6: up U = 2.2500 eV  F+E_penalty+E_count = -96793.89083066 eV  (n_scf = 15, accepted)
ramp step   7: up U = 3.0000 eV  F+E_penalty+E_count = -96793.19326317 eV  (n_scf = 15, accepted)
ramp step   8: up U = 3.4500 eV  F+E_penalty+E_count = -96792.78703315 eV  (n_scf = 15, accepted)

The routes to the ground state at that U, polymorph S3. Each is named for its start, which the run is free to leave. The fillings tried have the nominal charge's count of electrons, or one within an electron of it. Where none of them beat the state that the search began with, an element's lowest filling is that state's
route                          E (eV)        gap (eV)  moments (μB)
lowest of all                  -96792.78746  1.623     O |m| 0.00 to 0.11 Cu +0.74,-0.68,-0.74,-0.74,+0.68,+0.70
each element's lowest filling  -96792.78702  1.594     O |m| 0.00 to 0.11 Cu +0.74,+0.68,+0.74,+0.74,+0.68,+0.70
Our code's search              -96792.78746  1.623     O |m| 0.00 to 0.11 Cu +0.74,-0.68,-0.74,-0.74,+0.68,+0.70
U-ramping                      -96792.78703  1.591     O |m| 0.00 to 0.11 Cu +0.74,+0.68,+0.74,+0.74,+0.68,+0.70

The state that goes on, after relaxation of the cell and atoms in r²SCAN+U+D4, polymorph S3
state      atoms  volume (Å³ an atom)  space group  E (eV)        gap (eV)  moments (μB)
filling 1  50     11.634               P1           -96797.27427  1.594     O |m| 0.00 to 0.11 Cu +0.75,+0.69,+0.74,+0.74,+0.68,+0.71

The primitive cell to which the supercells and wavevectors below refer, and its spins, polymorph S3
a =   5.1209  -0.0074  -0.0075  (Å; length 5.121)
b =   2.4294   6.0245  -0.0132  (Å; length 6.496)
c =   0.7834   0.9725  18.8417  (Å; length 18.883)
element  fractional position   moment (μB)
Cu       0.7162 0.2014 0.9278  +0.75
Cu       0.5021 0.9990 0.4998  +0.69
Cu       0.7802 0.2964 0.5709  +0.74
Cu       0.2155 0.7076 0.4275  +0.74
Cu       0.0126 0.4805 0.0012  +0.68
Cu       0.1267 0.8509 0.0569  +0.71

Collinear spin orders in r²SCAN+U, polymorph S3: the lowest 14 of 35, each against parallel spins in its own supercell (rows of the matrix on the primitive cell)
supercell    spins         above parallel (meV a primitive cell)  gap (eV)
200/010/001  uuuududdddud  -10.061                                1.79
101/010/002  udddudduuudu  -9.761                                 1.78
101/010/002  uuuuuddddddu  -9.688                                 1.78
200/010/001  udddduduuuud  -9.451                                 1.78
110/020/001  ududdududuud  -5.988                                 1.78
101/010/002  uuduuddduddu  -5.633                                 1.79
110/020/001  ududddduduuu  -5.444                                 1.79
110/020/001  uududddduduu  -4.737                                 1.79
101/010/002  uddduuduuudd  -3.345                                 1.73
100/010/001  udddud        -2.217                                 1.66
100/010/001  uuuuud        -2.042                                 1.65
110/020/001  uuuududdddud  -1.979                                 1.79
100/010/001  uuudud        -0.140                                 1.69
101/010/002  uuduuudduddd  0.121                                  1.77

The order that is called the lowest from here on, polymorph S3
uuuududdddud in 200/010/001


Our DFT code, HSE06, polymorph S3, the lowest order, run in supercell 200/010/001
Crystal: 100 atoms, lattice volume = 1163.413 Å³
Magnetization: 0.0000 μB (454.0000 up, 454.0000 down)
Absolute magnetization: 12.4815 μB (∫|ρ↑−ρ↓|, with the PAW one-centre terms)
E sigma→0 (E₀):  -193244.942551 eV

Our DFT code, HSE06, polymorph S3, a rival (udddduduuuud in 200/010/001), run in supercell 200/010/001
Crystal: 100 atoms, lattice volume = 1163.413 Å³
Magnetization: 0.0000 μB (454.0000 up, 454.0000 down)
Absolute magnetization: 12.4925 μB (∫|ρ↑−ρ↓|, with the PAW one-centre terms)
E sigma→0 (E₀):  -193244.941966 eV

That rival above the lowest order, polymorph S3. It is the closest among the orders that fit one supercell with the lowest, kept their moments before the hybrid and differ from it in the fitted pairs' alignments. The hybrid's difference is rounded to a hundredth of a meV
functional  meV a primitive cell
r²SCAN+U    0.611
HSE06       0.290
other orders that lie below that rival in r²SCAN+U and weren't run in HSE06: 2, the nearest within 0.300 meV of the lowest



The lowest order after its own relaxation in r²SCAN+U+D4, polymorph S3. A supercell has its own k-mesh, so this energy doesn't compare with the primitive cell's
state         atoms  volume (Å³ an atom)  space group  E (eV)         gap (eV)  moments (μB)
lowest order  100    11.632               P1           -193594.57025  1.786     O |m| 0.00 to 0.10 Cu |m| 0.68 to 0.74

